# Excerpts of the DFT runs: Ca5Mg4H14S2

Calculated with VASP (r²SCAN+rVV10).

The nominal charges in Ca5Mg4H14S2 are Ca +2, Mg +2, H -1 and S -2.

VASP, the last line of OSZICAR for every state that had DFT:
polymorph F1, state F1-1, 50 atoms: 1 F= -.31378501E+03 E0= -.31378501E+03  d E =-.189898E-13
    E0 / atoms = -313.78501 / 50 = -6.27570 eV
polymorph F3, state F3-1, 50 atoms: 1 F= -.31353009E+03 E0= -.31353009E+03  d E =-.240797E-20
    E0 / atoms = -313.53009 / 50 = -6.27060 eV
polymorph F3, state F3-5, 50 atoms: 1 F= -.31350592E+03 E0= -.31350592E+03  d E =-.104028E-15
    E0 / atoms = -313.50592 / 50 = -6.27012 eV
polymorph F1, state F1-5, 50 atoms: 1 F= -.31339928E+03 E0= -.31339928E+03  d E =-.105469E-12
    E0 / atoms = -313.39928 / 50 = -6.26799 eV
polymorph F3, state F3-15, 50 atoms: 1 F= -.31329711E+03 E0= -.31329711E+03  d E =-.714372E-28
    E0 / atoms = -313.29711 / 50 = -6.26594 eV
polymorph F3, state F3-53, 50 atoms: 1 F= -.31307466E+03 E0= -.31307466E+03  d E =-.523316E-40
    E0 / atoms = -313.07466 / 50 = -6.26149 eV
polymorph S173, state S173, 25 atoms: 1 F= -.15647179E+03 E0= -.15647179E+03  d E =-.170768E-30
    E0 / atoms = -156.47179 / 25 = -6.25887 eV
polymorph S152, state S152, 50 atoms: 1 F= -.31287298E+03 E0= -.31287298E+03  d E =-.622614E-23
    E0 / atoms = -312.87298 / 50 = -6.25746 eV
polymorph S638, state S638, 25 atoms: 1 F= -.15615254E+03 E0= -.15615254E+03  d E =-.125429E-13
    E0 / atoms = -156.15254 / 25 = -6.24610 eV
polymorph F1, state F1-SQS, 50 atoms: 1 F= -.31176696E+03 E0= -.31176696E+03  d E =-.443997E-31
    E0 / atoms = -311.76696 / 50 = -6.23534 eV
The same for the competing phases that are in no reaction up to 1200 K:
CaMg, 2 atoms: 1 F= -.15873598E+02 E0= -.15868131E+02  d E =-.109335E-01
    E0 / atoms = -15.86813 / 2 = -7.93407 eV

VASP's OSZICAR for state F1-1:
       N       E                     dE             d eps       ncg     rms          rms(c)
DAV:   1    -0.313829167101E+03   -0.31383E+03   -0.66883E+00  7016   0.855E+00    0.249E+00
DAV:   2    -0.313813911519E+03    0.15256E-01   -0.48931E-01  8904   0.361E+00    0.195E+00
DAV:   3    -0.313793067884E+03    0.20844E-01   -0.47693E-02  9192   0.819E-01    0.172E+00
DAV:   4    -0.313787233166E+03    0.58347E-02   -0.10103E-02  9008   0.352E-01    0.458E-01
DAV:   5    -0.313784976099E+03    0.22571E-02   -0.11287E-02  8360   0.339E-01    0.237E-01
DAV:   6    -0.313785038899E+03   -0.62800E-04   -0.19486E-03  8688   0.163E-01    0.144E-01
DAV:   7    -0.313785033246E+03    0.56528E-05   -0.34848E-04  7176   0.472E-02    0.937E-02
DAV:   8    -0.313785016867E+03    0.16379E-04   -0.31465E-05  5688   0.246E-02    0.432E-02
DAV:   9    -0.313785007312E+03    0.95544E-05   -0.42110E-05  6624   0.258E-02
   1 F= -.31378501E+03 E0= -.31378501E+03  d E =-.189898E-13

VASP's OUTCAR for state F1-1, positions and forces, with the atoms in the order H H H H H H H H H H H H H H H H H H H H H H H H H H H H Mg Mg Mg Mg Mg Mg Mg Mg S S S S Ca Ca Ca Ca Ca Ca Ca Ca Ca Ca:
 POSITION                                       TOTAL-FORCE (eV/Angst)
 -----------------------------------------------------------------------------------
      6.91213      6.71525      4.67841        -0.001324     -0.001443     -0.000544
      8.98821      7.64450      3.74798        -0.000112     -0.000179      0.003737
      7.16307      2.23404      2.29354        -0.000454      0.000691     -0.002296
      7.20784      8.19311      7.02822         0.000109     -0.000638      0.000036
      5.33912      9.30994      5.58704        -0.001352     -0.000496      0.000231
      7.10951      4.56406      3.09045        -0.000877      0.000643     -0.002542
      5.34606      4.83455      5.33043         0.002606      0.000314     -0.000510
      3.48131      2.92398      5.83400        -0.002466      0.010356     -0.014005
      7.26338      5.72016      6.64154        -0.001066     -0.008447     -0.000631
      1.69628      1.90376      4.18685         0.004837     -0.003799      0.003282
      7.21301      3.13677      6.16056         0.000460     -0.001999      0.003554
      1.70047      5.96139      1.56266         0.000671     -0.003056     -0.004141
      1.72354      1.86028      0.48502         0.000669     -0.003987     -0.000004
      3.05159      9.08285      2.27658        -0.001812     -0.002941     -0.001908
      3.42745      5.66569      6.63872         0.000195     -0.002061      0.000901
      3.77034      6.69251      4.68708         0.000228     -0.001497     -0.000070
      3.52002      2.15837      2.28168         0.000140      0.001378     -0.000984
      3.48873      8.18560      7.03752         0.000374     -0.001693      0.000999
      9.00038      9.47029      5.54873        -0.000013      0.001968      0.000475
      3.57126      4.51885      3.08557         0.000386     -0.001436      0.001839
      8.99272      5.07553      4.85009        -0.001014     -0.000837     -0.000439
      5.33479      1.89173      4.20427        -0.005124     -0.002010      0.004825
      9.05708      3.64059      7.88964        -0.000089      0.000535     -0.000864
      5.34076      8.36413      2.77028        -0.000368      0.002688     -0.003196
      5.29047      3.61076      7.92763        -0.002673      0.000682     -0.001081
      5.33588      5.92064      1.58377        -0.000829      0.003033     -0.001653
      5.30449      1.84173      0.39701         0.000955     -0.007041     -0.006616
      7.62422      9.10128      2.27043         0.001286     -0.001803     -0.001676
      8.98743      9.70158      3.61940         0.001181      0.000674     -0.002890
      7.14615      4.68991      4.98973        -0.002124      0.003813      0.005180
      7.19862      8.14578      8.97076         0.001136      0.003535     -0.000126
      7.15891      4.57861      8.04068        -0.000163     -0.008299     -0.001399
      3.51865      1.15685      3.87087         0.001174     -0.003096     -0.001317
      3.54342      4.65802      4.99764         0.001161      0.004382      0.002061
      3.50499      8.15515      8.98035        -0.001115      0.002555      0.000803
      3.52123      4.73910      8.18525         0.001083     -0.002789     -0.000871
      5.35780      9.93560      8.85940         0.002065     -0.005094      0.007418
      9.00396      6.35822      9.19811        -0.000647      0.006103      0.000445
      8.99310      9.95911      8.87929         0.003198      0.004163     -0.006843
      5.34928      6.37025      9.12569        -0.003357     -0.000065      0.009900
      7.16925      0.68635      0.60312         0.000967      0.011121      0.004323
      1.67400      3.55671      2.03645         0.000821     -0.003713      0.005247
      5.34740      7.04817      6.25668        -0.000922      0.000906     -0.002932
      7.18296      6.92928      2.50062         0.001860     -0.001923      0.003746
      1.68551      1.66556      6.56909        -0.001697     -0.001095     -0.006945
      3.50424      0.58630      0.71587        -0.002396      0.011874      0.010009
      5.35562      3.53677      1.95614         0.001080     -0.004276      0.004162
      8.99425      7.14877      5.97246         0.001183      0.000641     -0.001677
      3.50119      6.92394      2.51037        -0.000139      0.000139      0.003520
      5.35278      1.69910      6.56771         0.002308      0.003514     -0.008534
 -----------------------------------------------------------------------------------
    total drift:                                0.000643      0.008104     -0.010522
